# The study of a defect in HSE06 for S1: Cs2SrRhCl7

Its self-consistent runs, the preliminary ones and those for corrections included. Energies and band edges depend on the cutoff and k-points, and different programs and functionals share no zero. A gap that is reported also takes in k-points off these meshes
| Program | Functional | Cutoff (eV) | Cell | Å³/atom | k-points | Energy (eV) | Band edges on its mesh (eV) | Pressure (GPa) | Largest force (eV/Å) |
| --- | --- | --- | --- | --- | --- | --- | --- | --- | --- |
| Our DFT code | r2scan+rvv10 | 500 | Cs4Sr2Rh2Cl14 | 29.487 | 9 | −57873.21958 | 3.4886 5.5250 | −0.047 | 0.0153 |
| Our DFT code | r2scan+rvv10 | 500 | Cs4Sr2Rh2Cl14 | 29.376 | 9 | −57873.22114 | 3.5326 5.5557 | −0.000 | 0.0010 |
| Our DFT code | r2scan+rvv10 | 500 | Cs4Sr2Rh2Cl14 | 29.376 | 24 | −57873.22122 | 3.5223 5.5909 | −0.000 | 0.0010 |
| Our DFT code | r2scan (the frozen core as stored) | 500 | Cs4Sr2Rh2Cl14 | 29.376 | 9 | −57897.14868 | 3.5433 5.5830 | 0.771 | 0.0142 |
| Our DFT code | r2scan (the frozen core as stored) | 500 | Cs4Sr2Rh2Cl14 | 29.376 | 24 | −57897.14874 | 3.5332 5.6170 | 0.771 | 0.0142 |
| Our DFT code | r2scan (the frozen core as stored) | 500 | Cs4Sr2Rh2Cl14 | 29.376 | 24 | −57897.14874 | 3.5332 5.6170 |  |  |
| Our DFT code | hse06 (the frozen core as stored) | 500 | Cs4Sr2Rh2Cl14 | 29.376 | 4 | −57767.49923 | 2.6393 6.1880 |  |  |
| Our DFT code | r2scan (the frozen core as stored) | 500 | Cs4Sr2Rh2Cl14 | 29.376 | 16 | −57897.14874 | 3.5433 5.5830 | 0.771 | 0.0142 |
| VASP | r2scan | 330 | Cs4Sr2Rh2Cl14 | 29.376 | 16 | −306.17518 |  | 0.752 | 0.0124 |
| VASP | r2scan+rvv10 | 330 | Cs4Sr2Rh2Cl14 | 29.376 | 16 | −300.84309 |  | 0.029 | 0.0197 |
| Our DFT code | r2scan | 500 | Cs4Sr2Rh2Cl14 | 29.376 | 9 | −57897.16923 | 3.5471 5.5874 | 0.788 | 0.0114 |
| Our DFT code | r2scan | 500 | Cs4Sr2Rh2Cl14 | 29.376 | 24 | −57897.16930 | 3.5370 5.6215 | 0.788 | 0.0114 |
| Our DFT code | r2scan | 500 | Cs4Sr2Rh2Cl14 | 29.376 | 9 | −57897.16923 | 3.5471 5.5874 |  |  |
| Our DFT code | r2scan | 500 | Cs4Sr2Rh2Cl14 | 29.376 | 14 | −57897.16926 | 3.5471 5.5873 |  |  |

Its other runs
| Program | Run | Functional | Cutoff or basis | Atoms | k-mesh | Charge | Energy (eV) | Levels round the gap (eV) |
| --- | --- | --- | --- | --- | --- | --- | --- | --- |
| VASP | supercell | pbesol | 300 eV | 66 | one point |  | −266.68876 | 0.945 0.954 2.823 2.831 |
| VASP | supercell | pbesol | 300 eV | 66 | one point | +1 | −271.21686 | 0.983 1.020 2.725 2.855 |
| VASP | supercell | pbesol | 300 eV | 66 | one point | +1 | −271.12161 | 0.991 1.058 2.734 2.796 |
| VASP | supercell | pbesol | 300 eV | 66 | one point | -1 | −265.53818 | 1.234 2.874 2.899 2.935 |
| VASP | supercell | pbesol | 300 eV | 66 | one point | -1 | −265.48047 | 1.319 2.832 2.881 2.885 |
| VASP | supercell | pbesol | 300 eV | 66 | one point | -1 | −265.57915 | 1.218 2.879 2.895 2.965 |
| VASP | supercell | pbesol | 300 eV | 66 | one point | -1 | −265.55945 | 1.251 2.887 2.907 2.974 |
| VASP | supercell | pbesol | 300 eV | 66 | one point | -1 | −265.50596 | 1.251 2.845 2.881 2.901 |
| VASP | supercell | pbesol | 300 eV | 66 | one point |  | −268.48018 | 1.141 2.755 2.823 2.881; 1.170 1.213 2.834 2.906 |
| VASP | supercell | pbesol | 300 eV | 66 | one point |  | −268.47800 | 1.145 2.760 2.826 2.886; 1.169 1.218 2.837 2.911 |
| VASP | supercell | r2scan+rvv10 | 330 eV | 66 | one point |  | −902.51315 | 0.557 0.559 2.743 2.749 |
| VASP | supercell | r2scan+rvv10 | 330 eV | 66 | one point | +1 | −896.33454 | 0.611 0.653 2.611 2.752 |
| VASP | supercell | r2scan+rvv10 | 330 eV | 66 | one point | -1 | −890.86393 | 0.909 2.796 2.819 2.896 |
| VASP | supercell | r2scan+rvv10 | 330 eV | 66 | one point |  | −893.76809 | 0.860 2.542 2.722 2.767; 0.883 0.921 2.735 2.801 |
| VASP | supercell distorted for a carrier | pbesol | 300 eV | 66 | one point | +1 | −270.49875 | 1.096 1.138 1.435 2.348 |
| VASP | supercell distorted for a carrier | pbesol | 300 eV | 66 | one point | +1 | −270.60523 | 1.101 1.151 1.633 2.333 |
| VASP | supercell distorted for a carrier | pbesol | 300 eV | 66 | one point | +1 | −270.56696 | 1.076 1.125 1.514 2.422 |
| VASP | supercell distorted for a carrier | r2scan+rvv10 | 330 eV | 66 | one point | +1 | −895.53998 | 0.706 0.754 1.229 2.150 |
| VASP | supercell distorted for a carrier | r2scan+rvv10 | 330 eV | 66 | one point | +1 | −895.55435 | 0.742 0.771 1.223 2.228 |
| VASP | supercell | pbesol | 300 eV | 66 | one point | +1 | −271.22133 | 0.985 1.017 2.731 2.854 |
| VASP | supercell | pbesol | 300 eV | 66 | one point | +1 | −271.22200 | 0.990 1.028 2.724 2.856 |
| VASP | supercell | pbesol | 300 eV | 66 | one point |  | −266.68383 | 0.950 0.957 2.830 2.836 |
| VASP | supercell | hse06 | 330 eV | 66 | one point | +1 | −308.03297 | −0.302 −0.283 3.081 3.217 |
| VASP | supercell | hse06 | 330 eV | 66 | one point |  | −303.56755 | −0.378 −0.344 3.212 3.224 |
| VASP | supercell | hse06 | 330 eV | 66 | one point |  | −305.50468 | 0.406 1.631 3.168 3.192; 0.578 0.683 3.169 3.196 |
